# Raman spectrum: Na2Li2TiSiF12, polymorph F3

The nominal charges in Na2Li2TiSiF12 are Na +1, Li +1, Ti +4, Si +4 and F -1.

Settings, polymorph F3 of Na2Li2TiSiF12
Our DFT code, 500 eV, 0 K, no spin or spin–orbit coupling; structure and forces: r²SCAN+rVV10; field response: r²SCAN
share of the polymorph at 300 K that each stands for: ordering S20 (P2), 72%
error bars cover: for a frequency the k-mesh, cutoff, step and force noise, and for areas the k-mesh where a test is given; never the functional's error or temperature
not calculated: resonance, line widths, overtones, longitudinal lines

Strongest Raman lines of a powder at 532 nm and 300 K, with resonance left out, ordering S20 (P2) (51 allowed)
cm⁻¹   symmetry  activity seen (Å⁴/amu per primitive cell)  relative area  depolarisation  kinetic energy; motion
613.3  A         41.0                                       100            0.00            F 95%
659.8  A         12.0                                       27             0.00            F 99%; stretches Si–F
329.7  A         3.62                                       21             0.74            F 93%
622.6  A         4.97                                       12             0.01            F 57%, Ti 34%
356.9  A         2.18                                       11             0.75            F 86%
267.8  A         1.29                                       10             0.75            F 86%
lines that also absorb infrared: a long wave's field mixes them, so the activity seen can be borrowed from neighbours or lost to other frequencies; the depolarisation is the unmixed mode's
backscattering efficiency of the strongest: 21.9 × 10⁻⁹ per cm and steradian
error bar of the strongest areas, from the program's bound: ± 5%
laser: 2.33 eV; gap on the k-mesh: 5.44 eV (direct 5.45 eV) in r²SCAN+rVV10, 5.44 eV in r²SCAN on the mesh of the field's run, 7.15 eV in HSE06 on its own mesh

Wall time and hardware
Our DFT code, r²SCAN, the Raman tensors by third-order perturbation theory: 18 atoms (P2 at rest), 4×3×2 k-points, 500 eV, 5.0 min on 16 CPU threads (Intel(R) Xeon(R) Processor @ 2.30GHz)
